# Phonons of GeBr2 in DFT: Ba2Ge3Br16

Calculated with VASP (r²SCAN+rVV10) and phonopy.

## The displacements

| Run | Atom | Displacement (Å) | Energy above the undisplaced cell (meV) | Restoring force over displacement (eV/Å²) | Electronic steps |
| --- | --- | --- | --- | --- | --- |
| 1 | Ge 1 | −0.0024 0.0159 0.0120 | 0.90 | 4.082 | 12 |
| 2 | Ge 1 | −0.0024 −0.0159 0.0120 | 0.50 | 4.118 | 10 |
| 3 | Ge 1 | 0.0200 0.0000 −0.0003 | 1.55 | 5.270 | 11 |
| 4 | Ge 9 | −0.0024 0.0159 0.0120 | 1.71 | 5.766 | 13 |
| 5 | Ge 9 | −0.0024 −0.0159 0.0120 | 0.73 | 5.218 | 11 |
| 6 | Ge 9 | 0.0200 0.0000 −0.0003 | 0.51 | 4.367 | 10 |
| 7 | Br 17 | −0.0024 0.0159 0.0120 | 0.70 | 4.347 | 12 |
| 8 | Br 17 | −0.0024 −0.0159 0.0120 | 0.57 | 2.863 | 11 |
| 9 | Br 17 | 0.0200 0.0000 −0.0003 | 0.98 | 3.637 | 14 |
| 10 | Br 25 | −0.0024 0.0159 0.0120 | 0.87 | 2.438 | 9 |
| 11 | Br 25 | −0.0024 −0.0159 0.0120 | 1.15 | 4.311 | 13 |
| 12 | Br 25 | 0.0200 0.0000 −0.0003 | 0.89 | 4.061 | 10 |
| 13 | Br 33 | −0.0024 0.0159 0.0120 | 0.66 | 2.471 | 12 |
| 14 | Br 33 | −0.0024 −0.0159 0.0120 | 1.91 | 3.934 | 13 |
| 15 | Br 33 | 0.0200 0.0000 −0.0003 | 0.10 | 4.694 | 9 |
| 16 | Br 41 | −0.0024 0.0159 0.0120 | 0.73 | 2.045 | 11 |
| 17 | Br 41 | −0.0024 −0.0159 0.0120 | 0.64 | 4.093 | 12 |
| 18 | Br 41 | 0.0200 0.0000 −0.0003 | 0.89 | 5.485 | 9 |
| 19 | Ge 1 | 0.0024 −0.0159 −0.0120 | 0.87 | 4.648 | 12 |
| 20 | Ge 1 | 0.0024 0.0159 −0.0120 | 1.09 | 3.786 | 13 |
| 21 | Ge 1 | −0.0200 0.0000 0.0003 | 0.82 | 6.411 | 12 |
| 22 | Ge 9 | 0.0024 −0.0159 −0.0120 | 0.77 | 6.500 | 13 |
| 23 | Ge 9 | 0.0024 0.0159 −0.0120 | 1.34 | 5.460 | 9 |
| 24 | Ge 9 | −0.0200 0.0000 0.0003 | 1.24 | 4.781 | 13 |
| 25 | Br 17 | 0.0024 −0.0159 −0.0120 | 1.00 | 4.104 | 10 |
| 26 | Br 17 | 0.0024 0.0159 −0.0120 | 0.60 | 2.902 | 12 |
| 27 | Br 17 | −0.0200 0.0000 0.0003 | 0.50 | 3.731 | 13 |
| 28 | Br 25 | 0.0024 −0.0159 −0.0120 | 0.13 | 2.448 | 12 |
| 29 | Br 25 | 0.0024 0.0159 −0.0120 | 0.55 | 4.179 | 12 |
| 30 | Br 25 | −0.0200 0.0000 0.0003 | 0.76 | 4.108 | 10 |
| 31 | Br 33 | 0.0024 −0.0159 −0.0120 | 0.34 | 2.487 | 12 |
| 32 | Br 33 | 0.0024 0.0159 −0.0120 | −0.32 | 4.044 | 12 |
| 33 | Br 33 | −0.0200 0.0000 0.0003 | 1.74 | 4.502 | 12 |
| 34 | Br 41 | 0.0024 −0.0159 −0.0120 | 0.09 | 2.012 | 12 |
| 35 | Br 41 | 0.0024 0.0159 −0.0120 | 1.02 | 4.193 | 12 |
| 36 | Br 41 | −0.0200 0.0000 0.0003 | 1.26 | 5.258 | 12 |

## The run that the report quotes

```
DAV:   6    -0.660309728769E+03    0.19401E-03   -0.86103E-04   848   0.246E-01    0.717E-02
DAV:   7    -0.660309704458E+03    0.24311E-04   -0.17058E-04   872   0.740E-02    0.578E-02
DAV:   8    -0.660309693531E+03    0.10927E-04   -0.31195E-05   800   0.338E-02    0.462E-02
DAV:   9    -0.660309679066E+03    0.14465E-04   -0.86885E-06   576   0.294E-02    0.229E-02
DAV:  10    -0.660309671212E+03    0.78541E-05   -0.14632E-05   672   0.333E-02    0.789E-03
DAV:  11    -0.660309673671E+03   -0.24592E-05   -0.48505E-06   504   0.143E-02    0.601E-03
DAV:  12    -0.660309674709E+03   -0.10380E-05   -0.99121E-07   352   0.930E-03
   1 F= -.66030967E+03 E0= -.66030967E+03  d E =-.445247E-18
```

```
  FREE ENERGIE OF THE ION-ELECTRON SYSTEM (eV)
  ---------------------------------------------------
  free  energy   TOTEN  =      -660.30967471 eV

  energy  without entropy=     -660.30967471  energy(sigma->0) =     -660.30967471
 POSITION                                       TOTAL-FORCE (eV/Angst)
 -----------------------------------------------------------------------------------
      9.94704     -3.33707      8.13372         0.103210     -0.020155     -0.002558
      9.96704      5.67172      8.13339        -0.024542     -0.010309      0.009277
     -0.26567      1.16732      1.86717         0.035140     -0.012096     -0.011308
     -1.62512      1.16732      8.66402         0.034968     -0.010878     -0.011008
     -0.94539      3.33707      5.26559         0.028560      0.013743     -0.002769
     -0.94539     -5.67172      5.26559         0.039938      0.006401      0.006269
      9.28732     -1.16732     11.53182        -0.018241      0.006001      0.013237
     10.64676     -1.16732      4.73497        -0.018141      0.012930      0.021033
      4.67064     -1.38851      8.63571         0.012021     -0.018419     -0.004981
      6.03009     -1.38851      1.83887         0.017428     -0.021608     -0.007315
      3.67128     -5.89290      8.16169        -0.022137     -0.023432      0.005960
      3.67128      3.11589      8.16169        -0.018935     -0.022403      0.005757
      4.35100      1.38851      4.76327        -0.019609      0.022722      0.005686
      2.99156      1.38851     11.56012        -0.018984      0.022394      0.006109
      5.35036      5.89290      5.23729         0.016682      0.021713     -0.007187
      5.35036     -3.11589      5.23729         0.014804      0.022822     -0.009052
      6.09297     -3.40319      8.26194        -0.007750     -0.000421      0.004815
      6.09297      5.60560      8.26194        -0.011153      0.002939      0.004942
      3.60840      1.10121      1.73863         0.012159      0.003785     -0.004339
      2.24895      1.10121      8.53547         0.011298      0.003398     -0.004553
      2.92868      3.40319      5.13705         0.011218     -0.003925     -0.004246
      2.92868     -5.60560      5.13705         0.011066     -0.003788     -0.004529
      5.41325     -1.10121     11.66036        -0.010828     -0.003175      0.004093
      6.77269     -1.10121      4.86351        -0.010843     -0.003543      0.005276
     -0.13544     -1.51922      7.46194        -0.050147     -0.028197     -0.021805
     -0.13544      7.48957      7.46194        -0.004068     -0.000847     -0.028593
      9.83681      2.98517      2.53862        -0.003339      0.004284      0.025372
      8.47736      2.98517      9.33547        -0.002209     -0.001854      0.024633
      9.15708      1.51922      5.93705         0.001445      0.001633      0.027127
      9.15708     -7.48957      5.93705         0.001508      0.002214      0.026959
     -0.81516     -2.98517     10.86036        -0.022725      0.002031     -0.043220
      0.54429     -2.98517      4.06351        -0.003807      0.000121     -0.029475
      8.31735     -0.57261      8.81827         0.032328      0.023793     -0.048507
      9.67679     -0.57261      2.02142         0.035426      0.028986     -0.047546
      0.02458     -5.07700      7.97914        -0.102131      0.063736      0.046286
      0.02458      3.93179      7.97914        -0.039231      0.027529      0.044303
      0.70430      0.57261      4.58071        -0.040197     -0.027840      0.043882
     -0.65515      0.57261     11.37756        -0.039969     -0.027834      0.044920
      8.99707      5.07700      5.41985         0.037507     -0.028803     -0.046566
      8.99707     -3.93179      5.41985         0.028831     -0.022391     -0.038547
      2.75284     -2.69976      9.71673         0.010302     -0.015880     -0.004563
      4.11228     -2.69976      2.91988         0.008478     -0.017017     -0.002667
      5.58908     -7.20416      7.08068        -0.007881     -0.016936      0.003645
      5.58908      1.80463      7.08068        -0.008437     -0.016615      0.004099
      6.26881      2.69976      3.68225        -0.008133      0.016607      0.004164
      4.90936      2.69976     10.47910        -0.008227      0.016428      0.003916
      3.43256      7.20416      6.31831         0.008356      0.016475     -0.003555
      3.43256     -1.80463      6.31831         0.008990      0.015684     -0.002870
 -----------------------------------------------------------------------------------
    total drift:                                0.015229      0.003628      0.002342
```

## Frequencies at the wave vectors that the supercell holds, in THz

(0.500, 0.500, 0.000): 0.81 0.81 0.98 0.98 0.99 0.99 1.14 1.14 1.22 1.22 1.26 1.26 1.38 1.38 1.51 1.51 1.57 1.57 1.67 1.67 1.78 1.78 1.86 1.86 1.96 1.96 2.02 2.02 2.24 2.24 2.45 2.45 2.71 2.71 2.75 2.75 2.81 2.81 2.90 2.90 2.98 2.98 3.09 3.09 3.12 3.12 3.22 3.22 3.68 3.68 3.92 3.92 4.46 4.46 4.64 4.64 5.41 5.41 5.53 5.53 5.68 5.68 5.73 5.73 6.01 6.01 6.33 6.33 6.52 6.52 6.61 6.61

Further known sources of error: the electrons' incomplete convergence; the phonons' missing dipole–dipole term.
